# Tests for magnetic moments: Au5I4Cl

The nominal charges in Au5I4Cl are Au +1, I -1 and Cl -1.

Our DFT code, spin-polarised r²SCAN, polymorph F2 (state F2-1), seeded moments: parallel (some lines and columns)
Crystal: 20 atoms, lattice volume = 622.315 Å³
Starting moments: Σ|m| = 20 μB on 20 of 20 sites
SCF iter   1: F=-194022.791145 eV  dr2=9.42e0  M=0.000 μB ∫|m|=1.619 μB
SCF iter   2: F=-194026.786035 eV  dr2=3.19e0  M=0.000 μB ∫|m|=1.202 μB
SCF iter   9: F=-194028.635135 eV  dr2=3.23e-5  M=0.000 μB ∫|m|=0.070 μB
SCF iter  17: F=-194028.635369 eV  dr2=1.72e-10  M=0.000 μB ∫|m|=0.000 μB
SCF converged after 17 iterations
Magnetization: 0.0000 μB (170.0000 up, 170.0000 down)
Absolute magnetization: 0.0000 μB (∫|ρ↑−ρ↓|, with the PAW one-centre terms)
E sigma→0 (E₀):  -194028.635369 eV

Our DFT code, spin-polarised r²SCAN, polymorph F2 (state F2-1), seeded moments: opposed 1 (some lines and columns)
Crystal: 20 atoms, lattice volume = 622.315 Å³
Starting moments: Σ|m| = 20 μB on 20 of 20 sites
SCF iter   1: F=-194022.520462 eV  dr2=9.52e0  M=0.000 μB ∫|m|=2.009 μB
SCF iter   2: F=-194026.752071 eV  dr2=3.11e0  M=0.000 μB ∫|m|=1.525 μB
SCF iter   9: F=-194028.635088 eV  dr2=2.54e-5  M=0.000 μB ∫|m|=0.067 μB
SCF iter  16: F=-194028.635369 eV  dr2=1.73e-9  M=0.000 μB ∫|m|=0.000 μB
SCF converged after 16 iterations
Magnetization: 0.0000 μB (170.0000 up, 170.0000 down)
Absolute magnetization: 0.0001 μB (∫|ρ↑−ρ↓|, with the PAW one-centre terms)
E sigma→0 (E₀):  -194028.635369 eV

Our DFT code, spin-polarised r²SCAN, polymorph F2 (state F2-1), seeded moments: opposed 2 (some lines and columns)
Crystal: 20 atoms, lattice volume = 622.315 Å³
Starting moments: Σ|m| = 20 μB on 20 of 20 sites
SCF iter   1: F=-194022.519258 eV  dr2=9.54e0  M=0.000 μB ∫|m|=1.936 μB
SCF iter   2: F=-194026.758428 eV  dr2=3.12e0  M=0.000 μB ∫|m|=1.462 μB
SCF iter   9: F=-194028.635036 eV  dr2=2.45e-5  M=0.000 μB ∫|m|=0.081 μB
SCF iter  16: F=-194028.635369 eV  dr2=1.54e-9  M=0.000 μB ∫|m|=0.000 μB
SCF converged after 16 iterations
Magnetization: 0.0000 μB (170.0000 up, 170.0000 down)
Absolute magnetization: 0.0001 μB (∫|ρ↑−ρ↓|, with the PAW one-centre terms)
E sigma→0 (E₀):  -194028.635369 eV

Our DFT code, spin-polarised r²SCAN, polymorph S480, seeded moments: parallel (some lines and columns)
Crystal: 20 atoms, lattice volume = 617.162 Å³
Starting moments: Σ|m| = 20 μB on 20 of 20 sites
SCF iter   1: F=-194026.229023 eV  dr2=4.75e0  M=0.000 μB ∫|m|=1.589 μB
SCF iter   2: F=-194027.729295 eV  dr2=1.79e0  M=0.000 μB ∫|m|=1.179 μB
SCF iter   9: F=-194028.453398 eV  dr2=2.87e-5  M=0.000 μB ∫|m|=0.071 μB
SCF iter  17: F=-194028.453625 eV  dr2=1.60e-10  M=0.000 μB ∫|m|=0.000 μB
SCF converged after 17 iterations
Magnetization: 0.0000 μB (170.0000 up, 170.0000 down)
Absolute magnetization: 0.0000 μB (∫|ρ↑−ρ↓|, with the PAW one-centre terms)
E sigma→0 (E₀):  -194028.453625 eV

Our DFT code, spin-polarised r²SCAN, polymorph S480, seeded moments: opposed 1 (some lines and columns)
Crystal: 20 atoms, lattice volume = 617.162 Å³
Starting moments: Σ|m| = 20 μB on 20 of 20 sites
SCF iter   1: F=-194026.022763 eV  dr2=4.78e0  M=0.000 μB ∫|m|=1.923 μB
SCF iter   2: F=-194027.633510 eV  dr2=1.78e0  M=0.000 μB ∫|m|=1.477 μB
SCF iter   9: F=-194028.453379 eV  dr2=1.88e-5  M=0.000 μB ∫|m|=0.062 μB
SCF iter  16: F=-194028.453625 eV  dr2=6.73e-10  M=0.000 μB ∫|m|=0.000 μB
SCF converged after 16 iterations
Magnetization: 0.0000 μB (170.0000 up, 170.0000 down)
Absolute magnetization: 0.0001 μB (∫|ρ↑−ρ↓|, with the PAW one-centre terms)
E sigma→0 (E₀):  -194028.453625 eV

Our DFT code, spin-polarised r²SCAN, polymorph S480, seeded moments: opposed 2 (some lines and columns)
Crystal: 20 atoms, lattice volume = 617.162 Å³
Starting moments: Σ|m| = 20 μB on 20 of 20 sites
SCF iter   1: F=-194026.053578 eV  dr2=4.79e0  M=0.000 μB ∫|m|=1.833 μB
SCF iter   2: F=-194027.655100 eV  dr2=1.79e0  M=0.000 μB ∫|m|=1.391 μB
SCF iter   9: F=-194028.453372 eV  dr2=1.81e-5  M=0.000 μB ∫|m|=0.070 μB
SCF iter  16: F=-194028.453625 eV  dr2=5.59e-10  M=0.000 μB ∫|m|=0.000 μB
SCF converged after 16 iterations
Magnetization: 0.0000 μB (170.0000 up, 170.0000 down)
Absolute magnetization: 0.0001 μB (∫|ρ↑−ρ↓|, with the PAW one-centre terms)
E sigma→0 (E₀):  -194028.453625 eV

Our DFT code, spin-polarised r²SCAN, polymorph S531, seeded moments: parallel (some lines and columns)
Crystal: 20 atoms, lattice volume = 617.101 Å³
Starting moments: Σ|m| = 20 μB on 20 of 20 sites
SCF iter   1: F=-194026.107018 eV  dr2=4.91e0  M=0.000 μB ∫|m|=1.591 μB
SCF iter   2: F=-194027.693695 eV  dr2=1.84e0  M=0.000 μB ∫|m|=1.182 μB
SCF iter   9: F=-194028.430262 eV  dr2=2.74e-5  M=0.000 μB ∫|m|=0.071 μB
SCF iter  17: F=-194028.430493 eV  dr2=1.25e-10  M=0.000 μB ∫|m|=0.000 μB
SCF converged after 17 iterations
Magnetization: 0.0000 μB (170.0000 up, 170.0000 down)
Absolute magnetization: 0.0000 μB (∫|ρ↑−ρ↓|, with the PAW one-centre terms)
E sigma→0 (E₀):  -194028.430493 eV

Our DFT code, spin-polarised r²SCAN, polymorph S531, seeded moments: opposed 1 (some lines and columns)
Crystal: 20 atoms, lattice volume = 617.101 Å³
Starting moments: Σ|m| = 20 μB on 20 of 20 sites
SCF iter   1: F=-194025.892197 eV  dr2=4.96e0  M=0.000 μB ∫|m|=1.913 μB
SCF iter   2: F=-194027.612679 eV  dr2=1.81e0  M=0.000 μB ∫|m|=1.468 μB
SCF iter   9: F=-194028.430231 eV  dr2=1.67e-5  M=0.000 μB ∫|m|=0.067 μB
SCF iter  17: F=-194028.430493 eV  dr2=7.94e-11  M=0.000 μB ∫|m|=0.000 μB
SCF converged after 17 iterations
Magnetization: 0.0000 μB (170.0000 up, 170.0000 down)
Absolute magnetization: 0.0000 μB (∫|ρ↑−ρ↓|, with the PAW one-centre terms)
E sigma→0 (E₀):  -194028.430493 eV

Our DFT code, spin-polarised r²SCAN, polymorph S531, seeded moments: opposed 2 (some lines and columns)
Crystal: 20 atoms, lattice volume = 617.101 Å³
Starting moments: Σ|m| = 20 μB on 20 of 20 sites
SCF iter   1: F=-194025.936511 eV  dr2=4.95e0  M=0.000 μB ∫|m|=1.852 μB
SCF iter   2: F=-194027.633271 eV  dr2=1.82e0  M=0.000 μB ∫|m|=1.408 μB
SCF iter   9: F=-194028.430201 eV  dr2=1.63e-5  M=0.000 μB ∫|m|=0.076 μB
SCF iter  17: F=-194028.430493 eV  dr2=7.38e-11  M=0.000 μB ∫|m|=0.000 μB
SCF converged after 17 iterations
Magnetization: 0.0000 μB (170.0000 up, 170.0000 down)
Absolute magnetization: 0.0000 μB (∫|ρ↑−ρ↓|, with the PAW one-centre terms)
E sigma→0 (E₀):  -194028.430493 eV

Our DFT code, spin-polarised r²SCAN, polymorph S575, seeded moments: parallel (some lines and columns)
Crystal: 40 atoms, lattice volume = 1238.752 Å³
Starting moments: Σ|m| = 40 μB on 40 of 40 sites
SCF iter   1: F=-388032.199565 eV  dr2=3.35e1  M=1.000 μB ∫|m|=3.613 μB
SCF iter   2: F=-388052.584697 eV  dr2=7.42e0  M=0.000 μB ∫|m|=2.393 μB
SCF iter   9: F=-388057.052916 eV  dr2=2.36e-4  M=0.000 μB ∫|m|=0.143 μB
SCF iter  17: F=-388057.053417 eV  dr2=6.30e-10  M=0.000 μB ∫|m|=0.000 μB
SCF converged after 17 iterations
Magnetization: 0.0000 μB (340.0000 up, 340.0000 down)
Absolute magnetization: 0.0001 μB (∫|ρ↑−ρ↓|, with the PAW one-centre terms)
E sigma→0 (E₀):  -388057.053417 eV

Our DFT code, spin-polarised r²SCAN, polymorph S575, seeded moments: opposed 1 (some lines and columns)
Crystal: 40 atoms, lattice volume = 1238.752 Å³
Starting moments: Σ|m| = 40 μB on 40 of 40 sites
SCF iter   1: F=-388037.650372 eV  dr2=2.77e1  M=0.003 μB ∫|m|=3.902 μB
SCF iter   2: F=-388051.684783 eV  dr2=8.33e0  M=0.000 μB ∫|m|=2.921 μB
SCF iter   9: F=-388057.052769 eV  dr2=2.18e-4  M=0.000 μB ∫|m|=0.145 μB
SCF iter  17: F=-388057.053417 eV  dr2=6.16e-10  M=0.000 μB ∫|m|=0.000 μB
SCF converged after 17 iterations
Magnetization: 0.0000 μB (340.0000 up, 340.0000 down)
Absolute magnetization: 0.0001 μB (∫|ρ↑−ρ↓|, with the PAW one-centre terms)
E sigma→0 (E₀):  -388057.053417 eV

Our DFT code, spin-polarised r²SCAN, polymorph S575, seeded moments: opposed 2 (some lines and columns)
Crystal: 40 atoms, lattice volume = 1238.752 Å³
Starting moments: Σ|m| = 40 μB on 40 of 40 sites
SCF iter   1: F=-388033.341173 eV  dr2=3.21e1  M=0.001 μB ∫|m|=4.167 μB
SCF iter   2: F=-388047.386787 eV  dr2=1.39e1  M=0.000 μB ∫|m|=2.905 μB
SCF iter   9: F=-388057.051989 eV  dr2=4.82e-4  M=0.000 μB ∫|m|=0.151 μB
SCF iter  17: F=-388057.053417 eV  dr2=1.60e-9  M=0.000 μB ∫|m|=0.000 μB
SCF converged after 17 iterations
Magnetization: 0.0000 μB (340.0000 up, 340.0000 down)
Absolute magnetization: 0.0001 μB (∫|ρ↑−ρ↓|, with the PAW one-centre terms)
E sigma→0 (E₀):  -388057.053417 eV

Our DFT code, spin-polarised r²SCAN, polymorph S680, seeded moments: parallel (some lines and columns)
Crystal: 20 atoms, lattice volume = 623.925 Å³
Starting moments: Σ|m| = 20 μB on 20 of 20 sites
SCF iter   1: F=-194026.365172 eV  dr2=4.42e0  M=0.000 μB ∫|m|=1.584 μB
SCF iter   2: F=-194027.815052 eV  dr2=1.59e0  M=0.000 μB ∫|m|=1.174 μB
SCF iter   9: F=-194028.418257 eV  dr2=3.62e-5  M=0.000 μB ∫|m|=0.071 μB
SCF iter  17: F=-194028.418494 eV  dr2=4.32e-10  M=0.000 μB ∫|m|=0.000 μB
SCF converged after 17 iterations
Magnetization: 0.0000 μB (170.0000 up, 170.0000 down)
Absolute magnetization: 0.0001 μB (∫|ρ↑−ρ↓|, with the PAW one-centre terms)
E sigma→0 (E₀):  -194028.418494 eV

Our DFT code, spin-polarised r²SCAN, polymorph S680, seeded moments: opposed 1 (some lines and columns)
Crystal: 20 atoms, lattice volume = 623.925 Å³
Starting moments: Σ|m| = 20 μB on 20 of 20 sites
SCF iter   1: F=-194026.161981 eV  dr2=4.45e0  M=0.000 μB ∫|m|=1.923 μB
SCF iter   2: F=-194027.727116 eV  dr2=1.58e0  M=0.000 μB ∫|m|=1.477 μB
SCF iter   9: F=-194028.418217 eV  dr2=1.57e-5  M=0.000 μB ∫|m|=0.069 μB
SCF iter  16: F=-194028.418494 eV  dr2=2.09e-9  M=0.000 μB ∫|m|=0.000 μB
SCF converged after 16 iterations
Magnetization: 0.0000 μB (170.0000 up, 170.0000 down)
Absolute magnetization: 0.0001 μB (∫|ρ↑−ρ↓|, with the PAW one-centre terms)
E sigma→0 (E₀):  -194028.418494 eV

Our DFT code, spin-polarised r²SCAN, polymorph S680, seeded moments: opposed 2 (some lines and columns)
Crystal: 20 atoms, lattice volume = 623.925 Å³
Starting moments: Σ|m| = 20 μB on 20 of 20 sites
SCF iter   1: F=-194026.182544 eV  dr2=4.45e0  M=0.000 μB ∫|m|=1.877 μB
SCF iter   2: F=-194027.743301 eV  dr2=1.58e0  M=0.000 μB ∫|m|=1.433 μB
SCF iter   9: F=-194028.418191 eV  dr2=1.43e-5  M=0.000 μB ∫|m|=0.080 μB
SCF iter  16: F=-194028.418494 eV  dr2=1.88e-9  M=0.000 μB ∫|m|=0.000 μB
SCF converged after 16 iterations
Magnetization: 0.0000 μB (170.0000 up, 170.0000 down)
Absolute magnetization: 0.0001 μB (∫|ρ↑−ρ↓|, with the PAW one-centre terms)
E sigma→0 (E₀):  -194028.418494 eV

Our DFT code, spin-polarised r²SCAN, polymorph S685, seeded moments: parallel (some lines and columns)
Crystal: 10 atoms, lattice volume = 310.029 Å³
Starting moments: Σ|m| = 10 μB on 10 of 10 sites
SCF iter   1: F=-97012.806353 eV  dr2=2.87e0  M=0.000 μB ∫|m|=0.809 μB
SCF iter   2: F=-97013.723352 eV  dr2=1.12e0  M=0.000 μB ∫|m|=0.604 μB
SCF iter   9: F=-97014.254402 eV  dr2=1.23e-5  M=0.000 μB ∫|m|=0.037 μB
SCF iter  16: F=-97014.254517 eV  dr2=3.89e-10  M=0.000 μB ∫|m|=0.000 μB
SCF converged after 16 iterations
Magnetization: 0.0000 μB (85.0000 up, 85.0000 down)
Absolute magnetization: 0.0000 μB (∫|ρ↑−ρ↓|, with the PAW one-centre terms)
E sigma→0 (E₀):  -97014.254517 eV

Our DFT code, spin-polarised r²SCAN, polymorph S685, seeded moments: opposed 1 (some lines and columns)
Crystal: 10 atoms, lattice volume = 310.029 Å³
Starting moments: Σ|m| = 10 μB on 10 of 10 sites
SCF iter   1: F=-97012.694709 eV  dr2=2.90e0  M=0.000 μB ∫|m|=0.945 μB
SCF iter   2: F=-97013.689859 eV  dr2=1.10e0  M=0.000 μB ∫|m|=0.727 μB
SCF iter   9: F=-97014.254386 eV  dr2=1.97e-5  M=0.000 μB ∫|m|=0.033 μB
SCF iter  16: F=-97014.254517 eV  dr2=4.69e-10  M=0.000 μB ∫|m|=0.000 μB
SCF converged after 16 iterations
Magnetization: 0.0000 μB (85.0000 up, 85.0000 down)
Absolute magnetization: 0.0000 μB (∫|ρ↑−ρ↓|, with the PAW one-centre terms)
E sigma→0 (E₀):  -97014.254517 eV

Our DFT code, spin-polarised r²SCAN, polymorph S685, seeded moments: opposed 2 (some lines and columns)
Crystal: 10 atoms, lattice volume = 310.029 Å³
Starting moments: Σ|m| = 10 μB on 10 of 10 sites
SCF iter   1: F=-97012.717059 eV  dr2=2.89e0  M=0.000 μB ∫|m|=0.913 μB
SCF iter   2: F=-97013.700555 eV  dr2=1.10e0  M=0.000 μB ∫|m|=0.699 μB
SCF iter   9: F=-97014.254378 eV  dr2=1.83e-5  M=0.000 μB ∫|m|=0.036 μB
SCF iter  16: F=-97014.254517 eV  dr2=4.05e-10  M=0.000 μB ∫|m|=0.000 μB
SCF converged after 16 iterations
Magnetization: 0.0000 μB (85.0000 up, 85.0000 down)
Absolute magnetization: 0.0000 μB (∫|ρ↑−ρ↓|, with the PAW one-centre terms)
E sigma→0 (E₀):  -97014.254517 eV

Our DFT code, spin-polarised r²SCAN, polymorph S686, seeded moments: parallel (some lines and columns)
Crystal: 40 atoms, lattice volume = 1250.422 Å³
Starting moments: Σ|m| = 40 μB on 40 of 40 sites
SCF iter   1: F=-388046.626340 eV  dr2=1.73e1  M=0.000 μB ∫|m|=3.269 μB
SCF iter   2: F=-388053.948862 eV  dr2=5.85e0  M=0.000 μB ∫|m|=2.434 μB
SCF iter   9: F=-388057.211639 eV  dr2=8.01e-5  M=0.000 μB ∫|m|=0.148 μB
SCF iter  17: F=-388057.212126 eV  dr2=3.74e-10  M=0.000 μB ∫|m|=0.000 μB
SCF converged after 17 iterations
Magnetization: 0.0000 μB (340.0000 up, 340.0000 down)
Absolute magnetization: 0.0001 μB (∫|ρ↑−ρ↓|, with the PAW one-centre terms)
E sigma→0 (E₀):  -388057.212126 eV

Our DFT code, spin-polarised r²SCAN, polymorph S686, seeded moments: opposed 1 (some lines and columns)
Crystal: 40 atoms, lattice volume = 1250.422 Å³
Starting moments: Σ|m| = 40 μB on 40 of 40 sites
SCF iter   1: F=-388046.112899 eV  dr2=1.75e1  M=0.000 μB ∫|m|=3.840 μB
SCF iter   2: F=-388053.876884 eV  dr2=5.72e0  M=0.000 μB ∫|m|=2.921 μB
SCF iter   9: F=-388057.211581 eV  dr2=6.32e-5  M=0.000 μB ∫|m|=0.138 μB
SCF iter  16: F=-388057.212126 eV  dr2=3.09e-9  M=0.000 μB ∫|m|=0.000 μB
SCF converged after 16 iterations
Magnetization: 0.0000 μB (340.0000 up, 340.0000 down)
Absolute magnetization: 0.0001 μB (∫|ρ↑−ρ↓|, with the PAW one-centre terms)
E sigma→0 (E₀):  -388057.212126 eV

Our DFT code, spin-polarised r²SCAN, polymorph S686, seeded moments: opposed 2 (some lines and columns)
Crystal: 40 atoms, lattice volume = 1250.422 Å³
Starting moments: Σ|m| = 40 μB on 40 of 40 sites
SCF iter   1: F=-388046.210885 eV  dr2=1.74e1  M=0.000 μB ∫|m|=3.802 μB
SCF iter   2: F=-388053.924179 eV  dr2=5.72e0  M=0.000 μB ∫|m|=2.866 μB
SCF iter   9: F=-388057.211456 eV  dr2=6.12e-5  M=0.000 μB ∫|m|=0.168 μB
SCF iter  16: F=-388057.212126 eV  dr2=3.19e-9  M=0.000 μB ∫|m|=0.000 μB
SCF converged after 16 iterations
Magnetization: 0.0000 μB (340.0000 up, 340.0000 down)
Absolute magnetization: 0.0001 μB (∫|ρ↑−ρ↓|, with the PAW one-centre terms)
E sigma→0 (E₀):  -388057.212126 eV
